# Inelastic neutron scattering: K2CrPdO5, polymorph S10

The nominal charges in K2CrPdO5 are K +1, Cr +6, Pd +2 and O -2.

Inelastic neutron scattering of polymorph S10: peaks of a powder's coherent one-phonon spectrum at 20 K, from the learned potential's phonons, averaged over Q from 2 to 10 1/Å
A peak is a bin, 1.29 meV wide, that stands over three combined standard errors above the dip between it and any higher one. The search starts after the first bin that lies wholly above 0.1 THz, and at most the ten highest are listed.
| Energy (meV) | THz | S (fm² per meV and atom) | Standard error of S over ten batches of directions |
| --- | --- | --- | --- |
| 3.2 | 0.78 | 0.1994 | ±0.0033 |
| 11.0 | 2.66 | 0.1129 | ±0.0008 |
| 17.5 | 4.22 | 0.0870 | ±0.0011 |
| 21.4 | 5.16 | 0.0812 | ±0.0008 |
| 30.4 | 7.35 | 0.0445 | ±0.0008 |
| 40.8 | 9.86 | 0.0290 | ±0.0005 |
| 48.5 | 11.73 | 0.0630 | ±0.0009 |
| 55.0 | 13.30 | 0.0241 | ±0.0006 |
| 57.6 | 13.92 | 0.0227 | ±0.0004 |
| 73.1 | 17.68 | 0.0241 | ±0.0009 |

Limits and warnings
The bars cover the sampling alone. Incoherent scattering, absorption, scattering by several phonons and the modes' widths are left out, as is which Q and E an instrument can reach.
With the force constants interpolated between the supercell's own wave vectors, S10 has imaginary modes down to 0.60i THz, which are left out of any sum that meets them. At q = (1/2, 0, 0) in the conventional cell's reciprocal axes, interpolation gives 0.60i THz, and a supercell that holds that wave vector gives 0.60i THz. So the structure may distort when cold, and values that hang on the lowest modes are unsure.
In S10 46% of the rms force at 300 K isn't harmonic, so its values at that temperature and above are rough.
No separate long-range electric term is added to the phonons, so the splitting of longitudinal from transverse optical modes is missing at Γ and rough near it.

Wall time and hardware
The phonons, the pair distributions and the neutron spectra together, in the learned potential, for S10 (36 atoms in the cell): 48 s on one H100 and 20 CPU cores, both shared with up to five other calculations.
